# A search for the whole electrode reaction for S2: Ga2Sb5F21

Its self-consistent runs, the preliminary ones and those for corrections included. Energies and band edges depend on the cutoff and k-points, and different programs and functionals share no zero
| Program | Functional | Cutoff (eV) | Cell | Å³/atom | k-points | Energy (eV) | Pressure (GPa) | Largest force (eV/Å) |
| --- | --- | --- | --- | --- | --- | --- | --- | --- |
| VASP | r2scan+rvv10 (spin) | 500 | Ga2F6 | 11.514 | 13 | −62.15331 |  | 0.0477 |
| VASP | r2scan+rvv10 | 600 | Ga2F6 | 11.168 | 10 | −62.16987 | −0.005 | 0.0019 |
| VASP | r2scan+rvv10 | 600 | Ga2F6 | 11.168 | 32 | −62.17034 | −0.068 | 0.0022 |
| VASP | r2scan+rvv10 (spin) | 500 | Sb2F6 | 16.070 | 14 | −87.51770 |  | 0.1618 |
| VASP | r2scan+rvv10 | 600 | Sb2F6 | 15.510 | 12 | −87.50098 | 0.102 | 0.0138 |
| VASP | r2scan+rvv10 | 600 | Sb2F6 | 15.510 | 40 | −87.50166 | 0.023 | 0.0176 |
| VASP | r2scan+rvv10 (spin) | 500 | Li1F1 | 8.176 | 20 | −13.27824 |  | 0.0000 |
| VASP | r2scan+rvv10 | 600 | Li1F1 | 7.865 | 16 | −13.28396 | 0.098 | 0.0000 |
| VASP | r2scan+rvv10 | 600 | Li1F1 | 7.865 | 56 | −13.28395 | −0.220 | 0.0000 |
| VASP | r2scan+rvv10 (spin) | 500 | Ga1Sb1 | 28.853 | 10 | −36.64452 |  | 0.0000 |
| VASP | r2scan+rvv10 | 600 | Ga1Sb1 | 28.502 | 10 | −36.65003 | −0.022 | 0.0000 |
| VASP | r2scan+rvv10 | 600 | Ga1Sb1 | 28.502 | 20 | −36.70578 | −0.043 | 0.0000 |
| VASP | r2scan+rvv10 (spin) | 500 | Sb2 | 31.267 | 16 | −50.72535 |  | 0.1030 |
| VASP | r2scan+rvv10 | 600 | Sb2 | 31.322 | 16 | −50.73138 | −0.030 | 0.0130 |
| VASP | r2scan+rvv10 | 600 | Sb2 | 31.322 | 44 | −50.67045 | −0.463 | 0.1047 |
| VASP | r2scan+rvv10 | 600 | Sb2 | 30.870 | 44 | −50.67575 | 0.021 | 0.0039 |
